# A search for the voltage window for F1-1: KRbAgSn3F9

Its self-consistent runs, the preliminary ones and those for corrections included. Energies and band edges depend on the cutoff and k-points, and different programs and functionals share no zero
| Program | Functional | Cutoff (eV) | Cell | Å³/atom | k-points | Energy (eV) | Pressure (GPa) | Largest force (eV/Å) |
| --- | --- | --- | --- | --- | --- | --- | --- | --- |
| VASP | r2scan+rvv10 (spin) | 500 | Sn8F16 | 18.086 | 6 | −297.78426 |  | 0.1090 |
| VASP | r2scan+rvv10 | 600 | Sn8F16 | 16.644 | 6 | −297.94433 | 0.050 | 0.0166 |
| VASP | r2scan+rvv10 | 600 | Sn8F16 | 16.644 | 20 | −297.94748 | 0.074 | 0.0172 |
| VASP | r2scan+rvv10 (spin) | 500 | K6Sn12F30 | 18.760 | 6 | −551.45131 |  | 0.1318 |
| VASP | r2scan+rvv10 | 600 | K6Sn12F30 | 17.884 | 3 | −551.68063 | −0.007 | 0.0379 |
| VASP | r2scan+rvv10 | 600 | K6Sn12F30 | 17.884 | 14 | −551.68095 | 0.012 | 0.0380 |
| VASP | r2scan+rvv10 (spin) | 500 | Rb2Sn1F6 | 16.778 | 10 | −100.25973 |  | 0.0145 |
| VASP | r2scan+rvv10 | 600 | Rb2Sn1F6 | 16.288 | 10 | −100.26470 | 0.036 | 0.0034 |
| VASP | r2scan+rvv10 | 600 | Rb2Sn1F6 | 16.288 | 26 | −100.26625 | 0.010 | 0.0045 |
| VASP | r2scan+rvv10 (spin) | 500 | Ag6Sn2 | 18.870 | 12 | −161.10008 |  | 0.1092 |
| VASP | r2scan+rvv10 | 600 | Ag6Sn2 | 18.511 | 16 | −161.37774 | −0.061 | 0.0114 |
| VASP | r2scan+rvv10 (spin) | 500 | Ag6Sn2 | 18.511 | 39 | −161.05526 |  | 0.0238 |
| VASP | r2scan+rvv10 | 500 | Ag6Sn2 | 18.511 | 39 | −161.05527 |  | 0.0239 |
| VASP | r2scan+rvv10 | 600 | Ag6Sn2 | 18.511 | 63 | −161.21232 | 0.038 | 0.0408 |
| VASP | r2scan+rvv10 (spin) | 500 | K8Sn8F24 | 18.954 | 6 | −436.73154 |  | 0.0992 |
| VASP | r2scan+rvv10 | 600 | K8Sn8F24 | 17.907 | 6 | −436.90079 | 0.015 | 0.0128 |
| VASP | r2scan+rvv10 | 600 | K8Sn8F24 | 17.907 | 19 | −436.89833 | −0.021 | 0.0111 |
| VASP | r2scan+rvv10 (spin) | 500 | Rb16Sn16F48 | 21.638 | 3 | −995.63352 |  | 0.1437 |
| VASP | r2scan+rvv10 | 600 | Rb16Sn16F48 | 19.638 | 2 | −996.41615 | 0.002 | 0.0195 |
| VASP | r2scan+rvv10 | 600 | Rb16Sn16F48 | 19.638 | 8 | −996.41821 | 0.026 | 0.0249 |
| VASP | r2scan+rvv10 (spin) | 500 | Ag7Sn1 | 18.236 | 4 | −155.84044 |  | 0.0000 |
| VASP | r2scan+rvv10 | 600 | Ag7Sn1 | 17.661 | 8 | −155.49130 | 0.146 | 0.0000 |
| VASP | r2scan+rvv10 (spin) | 500 | Ag7Sn1 | 17.661 | 16 | −155.36771 |  | 0.0000 |
| VASP | r2scan+rvv10 | 500 | Ag7Sn1 | 17.661 | 16 | −155.36772 |  | 0.0000 |
| VASP | r2scan+rvv10 | 600 | Ag7Sn1 | 17.661 | 20 | −155.56286 | 0.019 | 0.0000 |
| VASP | r2scan+rvv10 (spin) | 500 | Rb6Sn12F30 | 19.991 | 4 | −597.16543 |  | 0.1060 |
| VASP | r2scan+rvv10 | 600 | Rb6Sn12F30 | 18.971 | 3 | −597.40949 | 0.007 | 0.0486 |
| VASP | r2scan+rvv10 | 600 | Rb6Sn12F30 | 18.964 | 3 | −597.41410 | −0.004 | 0.0310 |
| VASP | r2scan+rvv10 | 600 | Rb6Sn12F30 | 18.964 | 14 | −597.41595 | −0.021 | 0.0369 |
| VASP | r2scan+rvv10 (spin) | 500 | Sn6F16 | 15.813 | 8 | −248.16874 |  | 0.0863 |
| VASP | r2scan+rvv10 | 600 | Sn6F16 | 15.065 | 6 | −248.22424 | −0.114 | 0.0064 |
| VASP | r2scan+rvv10 | 600 | Sn6F16 | 15.065 | 21 | −248.22328 | −0.092 | 0.0077 |
| VASP | r2scan+rvv10 (spin) | 500 | K2Sn1F6 | 15.207 | 12 | −84.74413 |  | 0.0206 |
| VASP | r2scan+rvv10 | 600 | K2Sn1F6 | 14.751 | 10 | −84.73742 | −0.027 | 0.0028 |
| VASP | r2scan+rvv10 | 600 | K2Sn1F6 | 14.751 | 26 | −84.73720 | −0.030 | 0.0027 |
| VASP | r2scan+rvv10 (spin) | 500 | Sn14F32 | 17.324 | 4 | −545.99246 |  | 0.0767 |
| VASP | r2scan+rvv10 | 600 | Sn14F32 | 16.471 | 4 | −546.11150 | 0.026 | 0.0107 |
| VASP | r2scan+rvv10 | 600 | Sn14F32 | 16.471 | 13 | −546.11260 | 0.011 | 0.0079 |
| VASP | r2scan+rvv10 (spin) | 500 | Sn4F8 | 16.429 | 10 | −149.03526 |  | 0.0914 |
| VASP | r2scan+rvv10 | 600 | Sn4F8 | 16.482 | 8 | −149.04516 | 0.054 | 0.0113 |
| VASP | r2scan+rvv10 | 600 | Sn4F8 | 16.482 | 26 | −149.04524 | −0.001 | 0.0127 |
| VASP | r2scan+rvv10 (spin) | 500 | Sn10F24 | 17.749 | 5 | −396.47476 |  | 0.0919 |
| VASP | r2scan+rvv10 | 600 | Sn10F24 | 15.661 | 5 | −396.94373 | 0.059 | 0.0137 |
| VASP | r2scan+rvv10 | 600 | Sn10F24 | 15.695 | 5 | −396.94509 | −0.019 | 0.0034 |
| VASP | r2scan+rvv10 | 600 | Sn10F24 | 15.695 | 17 | −396.94571 | 0.010 | 0.0026 |
